# Phonons of F1-1 in DFT: MgHg2B12O21

Calculated with VASP (r²SCAN+rVV10) and phonopy.

## The displacements

| Run | Atom | Displacement (Å) | Energy above the undisplaced cell (meV) | Restoring force over displacement (eV/Å²) | Electronic steps |
| --- | --- | --- | --- | --- | --- |
| 1 | B 1 | −0.0098 −0.0174 −0.0002 | 8.84 | 45.142 | 8 |
| 2 | B 1 | −0.0041 0.0087 0.0175 | 7.34 | 36.922 | 9 |
| 3 | B 1 | −0.0096 0.0078 −0.0157 | 7.20 | 33.735 | 9 |
| 4 | B 3 | −0.0098 −0.0174 −0.0002 | 7.48 | 36.585 | 9 |
| 5 | B 3 | −0.0041 0.0087 0.0175 | 9.64 | 48.661 | 8 |
| 6 | B 3 | −0.0096 0.0078 −0.0157 | 3.47 | 17.879 | 9 |
| 7 | B 5 | −0.0098 −0.0174 −0.0002 | 6.21 | 31.164 | 9 |
| 8 | B 5 | −0.0041 0.0087 0.0175 | 5.71 | 29.856 | 8 |
| 9 | B 5 | −0.0096 0.0078 −0.0157 | 6.22 | 30.152 | 9 |
| 10 | B 7 | −0.0098 −0.0174 −0.0002 | 7.45 | 35.210 | 9 |
| 11 | B 7 | −0.0041 0.0087 0.0175 | 5.59 | 27.069 | 8 |
| 12 | B 7 | −0.0096 0.0078 −0.0157 | 5.53 | 29.543 | 9 |
| 13 | B 9 | −0.0098 −0.0174 −0.0002 | 12.06 | 58.233 | 9 |
| 14 | B 9 | −0.0041 0.0087 0.0175 | 4.89 | 25.327 | 9 |
| 15 | B 9 | −0.0096 0.0078 −0.0157 | 10.00 | 50.397 | 9 |
| 16 | B 11 | −0.0098 −0.0174 −0.0002 | 5.35 | 26.704 | 9 |
| 17 | B 11 | −0.0041 0.0087 0.0175 | 9.31 | 47.108 | 9 |
| 18 | B 11 | −0.0096 0.0078 −0.0157 | 9.34 | 46.489 | 9 |
| 19 | B 13 | −0.0098 −0.0174 −0.0002 | 10.15 | 49.984 | 9 |
| 20 | B 13 | −0.0041 0.0087 0.0175 | 5.39 | 27.154 | 9 |
| 21 | B 13 | −0.0096 0.0078 −0.0157 | 10.77 | 54.245 | 9 |
| 22 | B 15 | −0.0098 −0.0174 −0.0002 | 7.91 | 38.523 | 9 |
| 23 | B 15 | −0.0041 0.0087 0.0175 | 4.21 | 21.255 | 9 |
| 24 | B 15 | −0.0096 0.0078 −0.0157 | 5.23 | 26.028 | 8 |
| 25 | B 17 | −0.0098 −0.0174 −0.0002 | 10.21 | 51.327 | 9 |
| 26 | B 17 | −0.0041 0.0087 0.0175 | 5.20 | 26.236 | 9 |
| 27 | B 17 | −0.0096 0.0078 −0.0157 | 12.41 | 61.665 | 9 |
| 28 | B 19 | −0.0098 −0.0174 −0.0002 | 10.54 | 51.330 | 8 |
| 29 | B 19 | −0.0041 0.0087 0.0175 | 6.46 | 32.888 | 9 |
| 30 | B 19 | −0.0096 0.0078 −0.0157 | 5.21 | 26.330 | 8 |
| 31 | B 21 | −0.0098 −0.0174 −0.0002 | 9.99 | 49.439 | 8 |
| 32 | B 21 | −0.0041 0.0087 0.0175 | 8.29 | 41.155 | 8 |
| 33 | B 21 | −0.0096 0.0078 −0.0157 | 4.82 | 24.787 | 8 |
| 34 | B 23 | −0.0098 −0.0174 −0.0002 | 11.01 | 58.748 | 9 |
| 35 | B 23 | −0.0041 0.0087 0.0175 | 4.71 | 21.096 | 8 |
| 36 | B 23 | −0.0096 0.0078 −0.0157 | 9.39 | 48.417 | 9 |
| 37 | O 25 | −0.0098 −0.0174 −0.0002 | 8.42 | 44.565 | 9 |
| 38 | O 25 | −0.0041 0.0087 0.0175 | 4.05 | 19.284 | 8 |
| 39 | O 25 | −0.0096 0.0078 −0.0157 | 3.94 | 19.001 | 9 |
| 40 | O 27 | −0.0098 −0.0174 −0.0002 | 5.11 | 27.721 | 9 |
| 41 | O 27 | −0.0041 0.0087 0.0175 | 3.39 | 15.807 | 9 |
| 42 | O 27 | −0.0096 0.0078 −0.0157 | 6.63 | 34.045 | 9 |
| 43 | O 29 | −0.0098 −0.0174 −0.0002 | 2.99 | 14.634 | 9 |
| 44 | O 29 | −0.0041 0.0087 0.0175 | 5.02 | 26.375 | 9 |
| 45 | O 29 | −0.0096 0.0078 −0.0157 | 6.84 | 35.890 | 9 |
| 46 | O 31 | −0.0098 −0.0174 −0.0002 | 4.03 | 18.655 | 9 |
| 47 | O 31 | −0.0041 0.0087 0.0175 | 2.90 | 19.314 | 9 |
| 48 | O 31 | −0.0096 0.0078 −0.0157 | 2.16 | 8.077 | 9 |
| 49 | O 33 | −0.0098 −0.0174 −0.0002 | 6.81 | 34.259 | 9 |
| 50 | O 33 | −0.0041 0.0087 0.0175 | 2.67 | 14.018 | 9 |
| 51 | O 33 | −0.0096 0.0078 −0.0157 | 8.40 | 41.379 | 9 |
| 52 | O 35 | −0.0098 −0.0174 −0.0002 | 4.99 | 24.983 | 9 |
| 53 | O 35 | −0.0041 0.0087 0.0175 | 6.98 | 34.646 | 9 |
| 54 | O 35 | −0.0096 0.0078 −0.0157 | 2.98 | 14.341 | 9 |
| 55 | O 37 | −0.0098 −0.0174 −0.0002 | 8.49 | 42.296 | 9 |
| 56 | O 37 | −0.0041 0.0087 0.0175 | 2.96 | 15.832 | 9 |
| 57 | O 37 | −0.0096 0.0078 −0.0157 | 8.41 | 41.412 | 9 |
| 58 | O 39 | −0.0098 −0.0174 −0.0002 | 4.14 | 20.432 | 9 |
| 59 | O 39 | −0.0041 0.0087 0.0175 | 7.71 | 39.679 | 9 |
| 60 | O 39 | −0.0096 0.0078 −0.0157 | 2.38 | 11.600 | 9 |
| 61 | O 41 | −0.0098 −0.0174 −0.0002 | 13.40 | 67.321 | 9 |
| 62 | O 41 | −0.0041 0.0087 0.0175 | 6.05 | 29.498 | 9 |
| 63 | O 41 | −0.0096 0.0078 −0.0157 | 1.47 | 8.068 | 9 |
| 64 | O 43 | −0.0098 −0.0174 −0.0002 | 3.60 | 16.380 | 9 |
| 65 | O 43 | −0.0041 0.0087 0.0175 | 8.31 | 42.839 | 9 |
| 66 | O 43 | −0.0096 0.0078 −0.0157 | 4.40 | 22.652 | 9 |
| 67 | O 45 | −0.0098 −0.0174 −0.0002 | 8.36 | 43.369 | 8 |
| 68 | O 45 | −0.0041 0.0087 0.0175 | 4.44 | 22.956 | 8 |
| 69 | O 45 | −0.0096 0.0078 −0.0157 | 3.62 | 17.223 | 9 |
| 70 | O 47 | −0.0098 −0.0174 −0.0002 | 9.52 | 45.145 | 9 |
| 71 | O 47 | −0.0041 0.0087 0.0175 | 2.82 | 15.799 | 9 |
| 72 | O 47 | −0.0096 0.0078 −0.0157 | 4.98 | 25.926 | 9 |
| 73 | O 49 | −0.0098 −0.0174 −0.0002 | 7.64 | 37.669 | 9 |
| 74 | O 49 | −0.0041 0.0087 0.0175 | 2.24 | 9.286 | 9 |
| 75 | O 49 | −0.0096 0.0078 −0.0157 | 6.53 | 32.621 | 9 |
| 76 | O 51 | −0.0098 −0.0174 −0.0002 | 9.22 | 46.948 | 9 |
| 77 | O 51 | −0.0041 0.0087 0.0175 | 3.08 | 14.265 | 9 |
| 78 | O 51 | −0.0096 0.0078 −0.0157 | 3.46 | 17.492 | 9 |
| 79 | O 53 | −0.0098 −0.0174 −0.0002 | 8.73 | 46.302 | 9 |
| 80 | O 53 | −0.0041 0.0087 0.0175 | 2.16 | 10.896 | 9 |
| 81 | O 53 | −0.0096 0.0078 −0.0157 | 7.55 | 37.222 | 9 |
| 82 | O 55 | −0.0098 −0.0174 −0.0002 | 5.27 | 27.613 | 9 |
| 83 | O 55 | −0.0041 0.0087 0.0175 | 4.22 | 18.961 | 9 |
| 84 | O 55 | −0.0096 0.0078 −0.0157 | 7.00 | 33.660 | 9 |
| 85 | O 57 | −0.0098 −0.0174 −0.0002 | 9.58 | 48.583 | 9 |
| 86 | O 57 | −0.0041 0.0087 0.0175 | 4.25 | 21.081 | 9 |
| 87 | O 57 | −0.0096 0.0078 −0.0157 | 7.15 | 35.752 | 9 |
| 88 | O 59 | −0.0098 −0.0174 −0.0002 | 3.40 | 17.340 | 9 |
| 89 | O 59 | −0.0041 0.0087 0.0175 | 2.80 | 13.106 | 9 |
| 90 | O 59 | −0.0096 0.0078 −0.0157 | 7.37 | 37.024 | 9 |
| 91 | O 61 | −0.0098 −0.0174 −0.0002 | 4.61 | 23.661 | 9 |
| 92 | O 61 | −0.0041 0.0087 0.0175 | 4.27 | 20.760 | 9 |
| 93 | O 61 | −0.0096 0.0078 −0.0157 | 9.88 | 48.964 | 9 |
| 94 | O 63 | −0.0098 −0.0174 −0.0002 | 4.94 | 25.551 | 9 |
| 95 | O 63 | −0.0041 0.0087 0.0175 | 6.95 | 34.749 | 8 |
| 96 | O 63 | −0.0096 0.0078 −0.0157 | 1.84 | 9.410 | 9 |
| 97 | O 65 | −0.0098 −0.0174 −0.0002 | 3.29 | 15.839 | 9 |
| 98 | O 65 | −0.0041 0.0087 0.0175 | 9.40 | 45.997 | 8 |
| 99 | O 65 | −0.0096 0.0078 −0.0157 | 2.17 | 9.357 | 9 |
| 100 | Mg 67 | −0.0098 −0.0174 −0.0002 | 2.09 | 9.935 | 9 |
| 101 | Mg 67 | −0.0041 0.0087 0.0175 | 1.81 | 9.774 | 9 |
| 102 | Mg 67 | −0.0096 0.0078 −0.0157 | 2.11 | 9.838 | 9 |
| 103 | Hg 69 | −0.0098 −0.0174 −0.0002 | 3.05 | 14.132 | 9 |
| 104 | Hg 69 | −0.0041 0.0087 0.0175 | 3.84 | 16.714 | 9 |
| 105 | Hg 69 | −0.0096 0.0078 −0.0157 | 0.40 | 2.845 | 9 |
| 106 | Hg 71 | −0.0098 −0.0174 −0.0002 | 1.83 | 8.186 | 9 |
| 107 | Hg 71 | −0.0041 0.0087 0.0175 | 1.61 | 6.925 | 9 |
| 108 | Hg 71 | −0.0096 0.0078 −0.0157 | 0.37 | 4.922 | 9 |
| 109 | B 1 | 0.0098 0.0174 0.0002 | 8.89 | 43.502 | 9 |
| 110 | B 1 | 0.0041 −0.0087 −0.0175 | 7.78 | 38.655 | 9 |
| 111 | B 1 | 0.0096 −0.0078 0.0157 | 6.34 | 33.962 | 8 |
| 112 | B 3 | 0.0098 0.0174 0.0002 | 7.67 | 39.181 | 9 |
| 113 | B 3 | 0.0041 −0.0087 −0.0175 | 10.51 | 52.147 | 9 |
| 114 | B 3 | 0.0096 −0.0078 0.0157 | 3.71 | 18.016 | 9 |
| 115 | B 5 | 0.0098 0.0174 0.0002 | 6.31 | 31.437 | 8 |
| 116 | B 5 | 0.0041 −0.0087 −0.0175 | 6.29 | 30.141 | 9 |
| 117 | B 5 | 0.0096 −0.0078 0.0157 | 5.49 | 28.463 | 9 |
| 118 | B 7 | 0.0098 0.0174 0.0002 | 6.53 | 34.746 | 9 |
| 119 | B 7 | 0.0041 −0.0087 −0.0175 | 5.56 | 28.738 | 8 |
| 120 | B 7 | 0.0096 −0.0078 0.0157 | 6.10 | 28.628 | 9 |
| 121 | B 9 | 0.0098 0.0174 0.0002 | 11.96 | 61.886 | 8 |
| 122 | B 9 | 0.0041 −0.0087 −0.0175 | 5.39 | 26.061 | 8 |
| 123 | B 9 | 0.0096 −0.0078 0.0157 | 10.09 | 50.133 | 9 |
| 124 | B 11 | 0.0098 0.0174 0.0002 | 5.28 | 26.445 | 9 |
| 125 | B 11 | 0.0041 −0.0087 −0.0175 | 10.07 | 49.862 | 9 |
| 126 | B 11 | 0.0096 −0.0078 0.0157 | 9.61 | 48.315 | 8 |
| 127 | B 13 | 0.0098 0.0174 0.0002 | 10.57 | 53.666 | 9 |
| 128 | B 13 | 0.0041 −0.0087 −0.0175 | 5.47 | 27.151 | 9 |
| 129 | B 13 | 0.0096 −0.0078 0.0157 | 10.65 | 52.926 | 9 |
| 130 | B 15 | 0.0098 0.0174 0.0002 | 7.99 | 41.042 | 8 |
| 131 | B 15 | 0.0041 −0.0087 −0.0175 | 4.30 | 21.294 | 8 |
| 132 | B 15 | 0.0096 −0.0078 0.0157 | 5.28 | 26.545 | 8 |
| 133 | B 17 | 0.0098 0.0174 0.0002 | 10.07 | 50.132 | 8 |
| 134 | B 17 | 0.0041 −0.0087 −0.0175 | 5.19 | 25.702 | 9 |
| 135 | B 17 | 0.0096 −0.0078 0.0157 | 11.45 | 57.743 | 9 |
| 136 | B 19 | 0.0098 0.0174 0.0002 | 10.47 | 53.755 | 9 |
| 137 | B 19 | 0.0041 −0.0087 −0.0175 | 6.87 | 33.754 | 8 |
| 138 | B 19 | 0.0096 −0.0078 0.0157 | 5.26 | 25.992 | 8 |
| 139 | B 21 | 0.0098 0.0174 0.0002 | 10.37 | 52.413 | 8 |
| 140 | B 21 | 0.0041 −0.0087 −0.0175 | 8.38 | 42.157 | 9 |
| 141 | B 21 | 0.0096 −0.0078 0.0157 | 5.01 | 24.337 | 9 |
| 142 | B 23 | 0.0098 0.0174 0.0002 | 12.45 | 58.594 | 9 |
| 143 | B 23 | 0.0041 −0.0087 −0.0175 | 3.69 | 20.895 | 9 |
| 144 | B 23 | 0.0096 −0.0078 0.0157 | 9.37 | 45.388 | 9 |
| 145 | O 25 | 0.0098 0.0174 0.0002 | 9.26 | 43.873 | 8 |
| 146 | O 25 | 0.0041 −0.0087 −0.0175 | 3.70 | 19.493 | 9 |
| 147 | O 25 | 0.0096 −0.0078 0.0157 | 3.63 | 18.860 | 8 |
| 148 | O 27 | 0.0098 0.0174 0.0002 | 5.81 | 26.849 | 9 |
| 149 | O 27 | 0.0041 −0.0087 −0.0175 | 2.87 | 15.458 | 9 |
| 150 | O 27 | 0.0096 −0.0078 0.0157 | 7.26 | 35.413 | 9 |
| 151 | O 29 | 0.0098 0.0174 0.0002 | 2.90 | 14.814 | 9 |
| 152 | O 29 | 0.0041 −0.0087 −0.0175 | 5.60 | 26.715 | 9 |
| 153 | O 29 | 0.0096 −0.0078 0.0157 | 6.94 | 33.047 | 9 |
| 154 | O 31 | 0.0098 0.0174 0.0002 | 3.52 | 19.057 | 9 |
| 155 | O 31 | 0.0041 −0.0087 −0.0175 | 4.77 | 19.020 | 9 |
| 156 | O 31 | 0.0096 −0.0078 0.0157 | 1.02 | 7.783 | 8 |
| 157 | O 33 | 0.0098 0.0174 0.0002 | 6.53 | 32.475 | 9 |
| 158 | O 33 | 0.0041 −0.0087 −0.0175 | 3.00 | 14.321 | 9 |
| 159 | O 33 | 0.0096 −0.0078 0.0157 | 8.72 | 44.287 | 9 |
| 160 | O 35 | 0.0098 0.0174 0.0002 | 5.04 | 25.140 | 9 |
| 161 | O 35 | 0.0041 −0.0087 −0.0175 | 6.88 | 34.632 | 8 |
| 162 | O 35 | 0.0096 −0.0078 0.0157 | 2.83 | 14.683 | 9 |
| 163 | O 37 | 0.0098 0.0174 0.0002 | 7.83 | 39.334 | 9 |
| 164 | O 37 | 0.0041 −0.0087 −0.0175 | 3.37 | 15.751 | 9 |
| 165 | O 37 | 0.0096 −0.0078 0.0157 | 8.81 | 44.738 | 9 |
| 166 | O 39 | 0.0098 0.0174 0.0002 | 4.00 | 20.267 | 9 |
| 167 | O 39 | 0.0041 −0.0087 −0.0175 | 8.03 | 39.034 | 9 |
| 168 | O 39 | 0.0096 −0.0078 0.0157 | 2.34 | 11.958 | 9 |
| 169 | O 41 | 0.0098 0.0174 0.0002 | 13.04 | 64.959 | 9 |
| 170 | O 41 | 0.0041 −0.0087 −0.0175 | 5.38 | 27.625 | 9 |
| 171 | O 41 | 0.0096 −0.0078 0.0157 | 1.78 | 8.157 | 9 |
| 172 | O 43 | 0.0098 0.0174 0.0002 | 3.00 | 16.600 | 9 |
| 173 | O 43 | 0.0041 −0.0087 −0.0175 | 8.14 | 39.449 | 9 |
| 174 | O 43 | 0.0096 −0.0078 0.0157 | 4.74 | 22.991 | 9 |
| 175 | O 45 | 0.0098 0.0174 0.0002 | 8.32 | 40.040 | 9 |
| 176 | O 45 | 0.0041 −0.0087 −0.0175 | 4.50 | 21.722 | 8 |
| 177 | O 45 | 0.0096 −0.0078 0.0157 | 3.29 | 17.305 | 8 |
| 178 | O 47 | 0.0098 0.0174 0.0002 | 8.89 | 46.943 | 9 |
| 179 | O 47 | 0.0041 −0.0087 −0.0175 | 3.68 | 16.631 | 9 |
| 180 | O 47 | 0.0096 −0.0078 0.0157 | 5.29 | 25.459 | 9 |
| 181 | O 49 | 0.0098 0.0174 0.0002 | 8.05 | 40.840 | 9 |
| 182 | O 49 | 0.0041 −0.0087 −0.0175 | 1.53 | 9.564 | 9 |
| 183 | O 49 | 0.0096 −0.0078 0.0157 | 6.72 | 33.648 | 9 |
| 184 | O 51 | 0.0098 0.0174 0.0002 | 9.03 | 44.361 | 9 |
| 185 | O 51 | 0.0041 −0.0087 −0.0175 | 2.61 | 14.181 | 9 |
| 186 | O 51 | 0.0096 −0.0078 0.0157 | 3.54 | 17.504 | 9 |
| 187 | O 53 | 0.0098 0.0174 0.0002 | 9.33 | 44.043 | 9 |
| 188 | O 53 | 0.0041 −0.0087 −0.0175 | 2.13 | 10.559 | 9 |
| 189 | O 53 | 0.0096 −0.0078 0.0157 | 6.83 | 34.699 | 9 |
| 190 | O 55 | 0.0098 0.0174 0.0002 | 5.85 | 27.983 | 9 |
| 191 | O 55 | 0.0041 −0.0087 −0.0175 | 3.22 | 18.240 | 9 |
| 192 | O 55 | 0.0096 −0.0078 0.0157 | 6.23 | 32.499 | 9 |
| 193 | O 57 | 0.0098 0.0174 0.0002 | 9.00 | 44.398 | 9 |
| 194 | O 57 | 0.0041 −0.0087 −0.0175 | 4.12 | 20.787 | 9 |
| 195 | O 57 | 0.0096 −0.0078 0.0157 | 7.69 | 38.493 | 8 |
| 196 | O 59 | 0.0098 0.0174 0.0002 | 3.61 | 17.712 | 9 |
| 197 | O 59 | 0.0041 −0.0087 −0.0175 | 2.41 | 12.983 | 9 |
| 198 | O 59 | 0.0096 −0.0078 0.0157 | 7.32 | 36.468 | 9 |
| 199 | O 61 | 0.0098 0.0174 0.0002 | 4.69 | 22.815 | 9 |
| 200 | O 61 | 0.0041 −0.0087 −0.0175 | 4.21 | 21.631 | 9 |
| 201 | O 61 | 0.0096 −0.0078 0.0157 | 10.51 | 53.058 | 9 |
| 202 | O 63 | 0.0098 0.0174 0.0002 | 5.44 | 26.379 | 9 |
| 203 | O 63 | 0.0041 −0.0087 −0.0175 | 6.51 | 32.561 | 9 |
| 204 | O 63 | 0.0096 −0.0078 0.0157 | 1.96 | 9.561 | 9 |
| 205 | O 65 | 0.0098 0.0174 0.0002 | 3.05 | 15.866 | 9 |
| 206 | O 65 | 0.0041 −0.0087 −0.0175 | 8.28 | 42.430 | 9 |
| 207 | O 65 | 0.0096 −0.0078 0.0157 | 1.50 | 8.991 | 9 |
| 208 | Mg 67 | 0.0098 0.0174 0.0002 | 1.89 | 10.000 | 9 |
| 209 | Mg 67 | 0.0041 −0.0087 −0.0175 | 2.01 | 9.357 | 8 |
| 210 | Mg 67 | 0.0096 −0.0078 0.0157 | 1.87 | 10.064 | 9 |
| 211 | Hg 69 | 0.0098 0.0174 0.0002 | 2.64 | 14.309 | 8 |
| 212 | Hg 69 | 0.0041 −0.0087 −0.0175 | 2.95 | 17.264 | 9 |
| 213 | Hg 69 | 0.0096 −0.0078 0.0157 | 0.72 | 2.748 | 9 |
| 214 | Hg 71 | 0.0098 0.0174 0.0002 | 1.47 | 8.353 | 9 |
| 215 | Hg 71 | 0.0041 −0.0087 −0.0175 | 1.27 | 7.500 | 8 |
| 216 | Hg 71 | 0.0096 −0.0078 0.0157 | 1.61 | 4.928 | 9 |

## The run that the report quotes

```
DAV:   3    -0.789770203829E+03    0.18267E-02   -0.17200E-01   808   0.164E+00    0.816E-01
DAV:   4    -0.789769819990E+03    0.38384E-03   -0.19018E-02   832   0.771E-01    0.415E-01
DAV:   5    -0.789770282120E+03   -0.46213E-03   -0.27660E-03   744   0.214E-01    0.720E-02
DAV:   6    -0.789770289006E+03   -0.68855E-05   -0.36486E-04   856   0.887E-02    0.511E-02
DAV:   7    -0.789770308426E+03   -0.19420E-04   -0.62788E-05   784   0.342E-02    0.305E-02
DAV:   8    -0.789770317111E+03   -0.86847E-05   -0.13623E-05   720   0.177E-02    0.129E-02
DAV:   9    -0.789770317857E+03   -0.74594E-06   -0.36061E-06   416   0.107E-02
   1 F= -.78977032E+03 E0= -.78977032E+03  d E =-.223996E-18
```

```
  FREE ENERGIE OF THE ION-ELECTRON SYSTEM (eV)
  ---------------------------------------------------
  free  energy   TOTEN  =      -789.77031786 eV

  energy  without entropy=     -789.77031786  energy(sigma->0) =     -789.77031786
 POSITION                                       TOTAL-FORCE (eV/Angst)
 -----------------------------------------------------------------------------------
     -4.36564     -0.43767      0.73448        -0.049013     -0.402245     -0.137364
    -10.09409     -0.42526      0.71941         0.010091     -0.013385      0.014694
     -6.60619     -0.80693     -2.78871        -0.012018      0.001033      0.008031
     -2.78916      3.26682      5.44923        -0.005356      0.010280      0.002828
     -8.46335     -1.04295      2.32332         0.000968     -0.007492      0.014492
     -2.73491     -1.05536      2.33839         0.013655     -0.035437      0.048562
     -6.01643     -2.76613      5.18432         0.007504      0.022265     -0.017386
     -5.28686      1.25391     -2.98035         0.009727      0.023020     -0.016205
     -5.27302     -2.71536      0.06486        -0.352096     -0.475463     -0.023975
     -6.45486      5.39083      0.12306         0.003935      0.018398      0.002153
     -9.46106     -2.70359     -6.52193        -0.012807      0.013677      0.005939
     -5.64403      1.37016      1.71602        -0.014394      0.035016      0.037280
     -6.89336     -3.91293     -1.22720         0.024152      0.043748      0.010495
     -8.07519      4.19327     -1.16900        -0.003946      0.003009     -0.001347
     -7.27525      3.30021      1.02018        -0.000367      0.013213     -0.003657
     -6.09341     -4.80599      0.96197         0.042952      0.050159     -0.003597
     -6.99602     -0.72083      4.28199         0.007376     -0.005606      0.009752
     -6.26644      3.29921     -3.88268         0.014461     -0.006464      0.013569
     -4.14829     -2.77277      3.38186        -0.006666     -0.002625     -0.002031
     -5.33013      5.33343      3.44006         0.002748      0.012051      0.001422
     -7.21561      0.61057     -6.01113        -0.012700     -0.006046     -0.002114
     -7.94518     -3.40947      2.15354         0.005822     -0.000336     -0.011535
     -4.34981      3.44834     -2.46010        -0.005674     -0.022058     -0.011957
     -5.07938     -0.57171      5.70456        -0.022243     -0.030819     -0.013399
     -5.75516      0.14026     -2.20152        -0.000401     -0.021537      0.004358
     -6.48474     -3.87978      5.96315        -0.006244     -0.025352      0.000527
     -8.89235     -0.04840      1.28678        -0.015643     -0.012220     -0.011485
     -3.16390     -0.06081      1.30186        -0.094948     -0.098662     -0.100453
     -8.64264     -2.50156     -5.48973        -0.017833      0.012858      0.005290
     -4.82561      1.57219      2.74822        -0.021128      0.003623     -0.013992
     -7.93331     -0.72340     -2.34655        -0.002846      0.020752      0.044495
     -4.11628      3.35035      5.89140        -0.006581      0.016911      0.048449
     -5.33543      4.07992     -3.19965        -0.010893      0.002093      0.000581
     -6.06500      0.05988      4.96501        -0.001282      0.003788      0.002243
     -8.21405      0.30723     -5.12127         0.010533      0.000228      0.000298
     -4.39702      4.38098      3.11667         0.000087     -0.005221      0.003524
     -7.87901     -3.82429     -2.14659        -0.023126     -0.001213     -0.007559
     -4.06198      0.24946      6.09135         0.000749      0.008758      0.006516
     -6.58502     -0.50754     -6.48181        -0.000277      0.006247      0.008036
     -2.76799      3.56621      1.75613        -0.021623      0.000319      0.016343
     -4.45079     -1.66892      0.13673         0.568751      1.223173      0.283517
     -5.62283      6.45471      0.19509         0.001048     -0.001522     -0.010853
     -9.24767     -3.65684     -7.50442         0.000965      0.014656     -0.001888
     -5.43064      0.41691      0.73352         0.056730     -0.070795     -0.047630
     -6.95310      1.88483     -6.37970        -0.008772      0.005030      0.005895
     -7.68267     -2.13521      1.78496        -0.010105     -0.004363      0.013839
     -4.41434      2.13691     -2.15033        -0.011793      0.024032      0.009752
     -5.14392     -1.88313      6.01434        -0.005848      0.029881      0.009461
     -7.17013     -1.99985      4.67495         0.014116     -0.008135     -0.014122
     -6.44056      2.02019     -3.48971         0.012163     -0.006477     -0.016667
     -3.23277      2.54175     -5.11837         0.002173     -0.006754     -0.007980
     -3.96234     -1.47829      3.04629         0.008786      0.007303     -0.017859
     -5.13089     -3.76002      0.91763        -0.072039     -0.172137      0.059624
     -6.31273      4.34617      0.97583        -0.010591     -0.023128      0.009484
     -6.57735     -5.07571     -0.52848         0.014683     -0.053058     -0.010754
     -7.75919      3.03048     -0.47027         0.023396     -0.029135     -0.005138
     -6.19018     -2.77956     -0.96443        -0.101629     -0.070186     -0.065221
     -7.37202      5.32664     -0.90623        -0.001495      0.001962     -0.002503
     -6.85270      2.05226      1.57947         0.017159     -0.019087     -0.009162
     -5.67087     -6.05394      1.52127         0.000002     -0.029202      0.000830
     -7.67361     -0.16604      3.24682        -0.001148     -0.002516     -0.005913
     -1.94516     -0.17845      3.26189        -0.013146     -0.001856     -0.018729
     -5.21532     -3.26518      4.06966        -0.004635     -0.004413     -0.001223
     -4.48575      0.75487     -4.09501        -0.008642     -0.007996     -0.002304
     -6.17186     -1.67123     -3.72204         0.034341     -0.009319     -0.009526
     -2.35483      2.40252      4.51590         0.028918     -0.012359     -0.004834
     -6.66691     -2.43011     -5.48932         0.000245      0.002411      0.009879
     -2.84988      1.64364      2.74862         0.014152      0.022182      0.014876
     -2.23507      1.03796     -1.23073         0.027648      0.017261     -0.028236
     -7.96351      1.05037     -1.24581         0.016307     -0.000036     -0.025080
     -9.59299     -1.54739     -3.67354        -0.009632      0.017410     -0.025202
     -5.77596      2.52636      4.56440        -0.016761      0.017909     -0.018156
 -----------------------------------------------------------------------------------
    total drift:                               -0.000618      0.002290      0.004699
```

## Frequencies at the wave vectors that the supercell holds, in THz

(0.500, 0.500, 0.500): 1.29 1.49 1.63 1.75 2.04 2.24 2.53 2.86 2.95 3.26 3.57 3.72 3.87 3.93 4.27 4.39 4.72 4.91 5.30 5.60 5.93 6.08 6.47 6.59 6.85 7.42 7.63 7.93 8.37 8.79 9.05 9.20 9.58 10.02 10.31 10.72 11.01 11.11 11.97 12.29 12.42 12.67 13.16 13.45 14.11 14.42 14.70 14.88 15.61 16.15 16.84 17.10 17.50 17.53 18.13 18.74 18.81 19.07 19.30 19.43 19.68 20.09 20.23 20.36 20.63 20.92 21.15 21.44 21.63 21.76 22.93 23.13 23.96 24.40 24.75 26.08 26.66 26.81 27.13 27.36 28.23 29.03 29.57 30.40 30.79 31.57 32.35 32.43 33.56 34.91 35.01 36.79 37.70 38.18 38.99 39.49 39.94 40.34 40.92 41.06 41.55 41.81 41.91 42.27 43.05 43.89 44.55 44.84

Further known sources of error: the phonons' missing dipole–dipole term.
